# Searches of neighbouring compositions: YbTi6CoSbAuF36

DFT here is VASP in r²SCAN+rVV10. “The potential” is a learned interatomic potential.

The lowest states of the two searches for YbTi3CoSbAuF24, in the potential:
group  atoms  Å³/atom  meV/atom
P1        62    14.26       0.0
P1        62    14.59       0.1
P1        62    14.42       0.4
P1        62    14.57       1.8
P1        62    14.75       3.3
P1        62    14.71       5.2
P1        62    15.54      21.3
P1        62    16.22      22.1
P1        62    15.67      22.1
P1        62    15.80      22.2
P1        62    15.99      22.6
P1        62    15.78      22.8

The lowest of them:
P1; a 5.258, b 11.531, c 15.745, α 109.4, β 96.3, γ 96.2
Yb 0.601 0.611 0.362
Yb 0.605 0.112 0.882
Ti 0.827 0.913 0.034
Ti 0.016 0.328 0.309
Ti 0.210 0.231 0.077
Ti 0.837 0.460 0.551
Ti 0.002 0.839 0.801
Ti 0.207 0.764 0.567
Co 0.225 0.672 0.947
Co 0.208 0.236 0.506
Sb 0.062 0.632 0.166
Sb 0.721 0.136 0.641
Au 0.865 0.940 0.372
Au 0.634 0.417 0.884
F 0.492 0.216 0.138
F 0.302 0.269 0.329
F 0.901 0.468 0.113
F 0.713 0.939 0.136
F 0.871 0.300 0.879
F 0.325 0.370 0.063
F 0.769 0.679 0.117
F 0.124 0.095 0.398
F 0.798 0.191 0.275
F 0.606 0.788 0.350
F 0.568 0.327 0.520
F 0.221 0.795 0.217
F 0.059 0.066 0.087
F 0.903 0.717 0.475
F 0.063 0.307 0.185
F 0.222 0.611 0.059
F 0.074 0.811 0.038
F 0.643 0.520 0.476
F 0.380 0.717 0.468
F 0.357 0.581 0.219
F 0.756 0.435 0.308
F 0.981 0.355 0.437
F 0.923 0.640 0.275
F 0.240 0.490 0.345
F 0.485 0.773 0.641
F 0.175 0.723 0.830
F 0.697 0.967 0.584
F 0.753 0.540 0.654
F 0.394 0.274 0.875
F 0.196 0.920 0.585
F 0.395 0.135 0.575
F 0.880 0.560 0.894
F 0.700 0.756 0.792
F 0.369 0.518 0.880
F 0.582 0.770 0.975
F 0.719 0.306 0.696
F 0.114 0.584 0.557
F 0.868 0.209 0.008
F 0.009 0.783 0.673
F 0.874 0.158 0.543
F 0.092 0.383 0.596
F 0.622 0.990 0.972
F 0.295 0.137 0.965
F 0.042 0.151 0.709
F 0.852 0.987 0.807
F 0.024 0.910 0.928
F 0.550 0.111 0.736
F 0.321 0.948 0.810
Yb has 8 F at 2.12–2.46 Å; Ti has 6 F at 1.72–2.08 Å; Co has 5 or 6 F at 1.90–2.11 Å; Sb has 6 F at 1.84–1.92 Å; Au has 2 or 4 F at 1.92–2.02 Å.

The lowest states of the two searches for YbTi2CoSbAuF20, in the potential:
group  atoms  Å³/atom  meV/atom
P1        52    13.56       0.0
P1        52    13.67       0.4
P1        52    13.74       0.4
P1        26    13.64       0.9
P1        52    13.97       1.1
P1        52    13.80       1.6
P1        26    14.39       6.4
P1        26    15.63      10.1
P1        52    14.44      12.1
P1        26    14.85      14.0
P1        26    14.39      14.4
P1        52    14.46      14.4

The lowest of them:
P1; a 8.949, b 9.199, c 9.896, α 107.3, β 92.4, γ 112.9
Yb 0.278 0.367 0.224
Yb 0.020 0.681 0.350
Ti 0.651 0.276 0.041
Ti 0.345 0.117 0.482
Ti 0.946 0.913 0.081
Ti 0.642 0.769 0.528
Co 0.646 0.017 0.280
Co 0.961 0.147 0.844
Sb 0.352 0.658 0.984
Sb 0.949 0.368 0.575
Au 0.648 0.515 0.774
Au 0.190 0.892 0.789
F 0.018 0.283 0.705
F 0.413 0.584 0.129
F 0.742 0.287 0.626
F 0.605 0.389 0.924
F 0.141 0.603 0.024
F 0.815 0.485 0.174
F 0.424 0.872 0.129
F 0.815 0.256 0.936
F 0.493 0.560 0.389
F 0.145 0.286 0.014
F 0.563 0.736 0.941
F 0.148 0.957 0.017
F 0.146 0.521 0.286
F 0.484 0.314 0.137
F 0.851 0.696 0.945
F 0.309 0.455 0.844
F 0.298 0.740 0.842
F 0.994 0.566 0.725
F 0.710 0.657 0.637
F 0.866 0.973 0.942
F 0.005 0.821 0.206
F 0.410 0.074 0.631
F 0.764 0.892 0.172
F 0.603 0.871 0.403
F 0.136 0.070 0.497
F 0.786 0.974 0.660
F 0.449 0.348 0.604
F 0.821 0.744 0.429
F 0.502 0.078 0.927
F 0.133 0.760 0.565
F 0.534 0.137 0.394
F 0.156 0.432 0.525
F 0.104 0.050 0.754
F 0.481 0.767 0.622
F 0.873 0.161 0.421
F 0.265 0.885 0.365
F 0.311 0.217 0.341
F 0.039 0.137 0.199
F 0.701 0.175 0.165
F 0.882 0.456 0.444
Yb has 7 F at 2.10–2.43 Å; Ti has 6 F at 1.75–1.97 Å; Co has 6 F at 1.93–2.11 Å; Sb has 6 F at 1.85–1.91 Å; Au has 4 F at 1.99–2.25 Å.

The lowest states of the two searches for YbTi2CoSbAu2F23, in the potential:
group  atoms  Å³/atom  meV/atom
P1        60    15.07       0.0
P1        60    14.20       1.9
P1        60    14.97       1.9
P1        60    14.91       2.6
P1        60    14.62       2.8
P1        60    15.38       4.4
P1        60    15.19       4.4
P1        60    14.70       6.5
P1        60    15.99       6.7
P1        60    14.69       6.9
P1        60    14.95       7.2
P1        60    15.11       7.2

The lowest of them:
P1; a 7.623, b 9.570, c 13.861, α 72.4, β 87.6, γ 70.0
Yb 0.378 0.962 0.005
Yb 0.073 0.714 0.833
Ti 0.868 0.018 0.987
Ti 0.454 0.608 0.994
Ti 0.157 0.452 0.702
Ti 0.603 0.083 0.741
Co 0.881 0.550 0.455
Co 0.482 0.313 0.257
Sb 0.103 0.985 0.540
Sb 0.383 0.535 0.452
Au 0.604 0.939 0.463
Au 0.087 0.318 0.013
Au 0.967 0.348 0.260
Au 0.643 0.905 0.249
F 0.282 0.519 0.785
F 0.213 0.385 0.216
F 0.134 0.067 0.403
F 0.735 0.110 0.853
F 0.957 0.912 0.113
F 0.108 0.877 0.685
F 0.719 0.201 0.666
F 0.477 0.860 0.171
F 0.460 0.011 0.850
F 0.460 0.159 0.387
F 0.368 0.880 0.558
F 0.801 0.204 0.003
F 0.094 0.043 0.936
F 0.072 0.812 0.518
F 0.127 0.145 0.580
F 0.637 0.994 0.027
F 0.954 0.829 0.946
F 0.843 0.072 0.526
F 0.291 0.760 0.056
F 0.391 0.333 0.505
F 0.611 0.504 0.925
F 0.382 0.738 0.402
F 0.793 0.887 0.772
F 0.530 0.128 0.190
F 0.509 0.035 0.648
F 0.806 0.941 0.333
F 0.383 0.278 0.720
F 0.758 0.683 0.311
F 0.049 0.339 0.786
F 0.741 0.279 0.294
F 0.295 0.233 0.938
F 0.751 0.711 0.519
F 0.978 0.638 0.705
F 0.191 0.111 0.105
F 0.896 0.386 0.100
F 0.048 0.448 0.590
F 0.990 0.379 0.402
F 0.972 0.521 0.912
F 0.517 0.464 0.120
F 0.326 0.550 0.586
F 0.432 0.505 0.323
F 0.317 0.765 0.869
F 0.253 0.544 0.979
F 0.642 0.476 0.486
F 0.124 0.609 0.412
F 0.594 0.735 0.994
Yb has 8 F at 2.14–2.36 Å; Ti has 5 or 6 F at 1.72–2.01 Å, not counting any longer bonds; Co has 6 F at 1.91–2.21 Å; Sb has 6 F at 1.84–1.95 Å; Au has 4 F at 1.91–2.31 Å.

The lowest states of the two searches for YbTi2CoSb2AuF23, in the potential:
group  atoms  Å³/atom  meV/atom
P1        60    16.39       0.0
P1        60    14.85       1.5
P1        60    15.35       2.6
P1        60    15.16       3.6
P1        60    15.27       4.4
P1        60    15.61       4.6
P1        60    16.18       8.1
P1        60    14.88       9.1
P1        60    16.77       9.8
P1        60    14.25       9.9
P1        60    16.41      13.1
P1        60    15.10      14.2

The lowest of them:
P1; a 9.125, b 10.641, c 10.649, α 74.9, β 85.4, γ 80.3
Yb 0.518 0.943 0.642
Yb 0.536 0.928 0.175
Ti 0.831 0.981 0.870
Ti 0.837 0.647 0.801
Ti 0.858 0.006 0.364
Ti 0.372 0.221 0.348
Co 0.099 0.075 0.592
Co 0.126 0.894 0.114
Sb 0.440 0.661 0.983
Sb 0.299 0.175 0.867
Sb 0.476 0.638 0.495
Sb 0.905 0.641 0.328
Au 0.081 0.411 0.175
Au 0.862 0.365 0.647
F 0.832 0.145 0.866
F 0.250 0.753 0.016
F 0.989 0.976 0.493
F 0.639 0.599 0.932
F 0.423 0.034 0.812
F 0.699 0.974 0.487
F 0.697 0.006 0.738
F 0.993 0.972 0.757
F 0.927 0.214 0.568
F 0.434 0.782 0.818
F 0.284 0.960 0.641
F 0.515 0.481 0.447
F 0.826 0.787 0.884
F 0.458 0.138 0.514
F 0.982 0.688 0.692
F 0.685 0.765 0.698
F 0.174 0.050 0.952
F 0.901 0.552 0.177
F 0.358 0.542 0.923
F 0.297 0.367 0.392
F 0.453 0.554 0.150
F 0.431 0.285 0.782
F 0.189 0.199 0.717
F 0.833 0.175 0.332
F 0.272 0.663 0.481
F 0.951 0.908 0.011
F 0.684 0.638 0.489
F 0.310 0.909 0.174
F 0.670 0.974 0.994
F 0.436 0.047 0.303
F 0.006 0.997 0.233
F 0.173 0.304 0.926
F 0.465 0.811 0.525
F 0.752 0.760 0.219
F 0.413 0.118 0.019
F 0.893 0.806 0.397
F 0.523 0.787 0.042
F 0.065 0.721 0.222
F 0.720 0.002 0.239
F 0.197 0.147 0.422
F 0.788 0.516 0.732
F 0.491 0.737 0.317
F 0.933 0.533 0.928
F 0.473 0.567 0.672
F 0.539 0.266 0.271
F 0.269 0.275 0.188
Yb has 8 F at 2.11–2.43 Å; Ti has 5 or 6 F at 1.73–2.04 Å, not counting any longer bonds; Co has 5 or 6 F at 1.89–2.16 Å; Sb has 4 or 6 F at 1.84–2.07 Å; Au has 2 F at 1.99–2.04 Å.

The lowest states of the two searches for YbTi2Co2SbAuF23, in the potential:
group  atoms  Å³/atom  meV/atom
P1        30    15.71       0.0
P1        60    15.91       4.1
P1        30    15.21       6.2
P1        60    14.78      13.7
P1        60    14.60      14.0
P1        60    14.66      14.8
P1        60    15.20      16.0
P1        60    14.74      17.1
P1        30    16.73      17.5
P1        60    15.04      18.1
P21       60    14.99      19.7
P21       60    14.94      19.7

The lowest of them:
P1; a 6.753, b 7.367, c 10.012, α 77.7, β 79.4, γ 78.4
Yb 0.236 0.748 0.685
Ti 0.229 0.934 0.020
Ti 0.756 0.917 0.486
Co 0.263 0.044 0.353
Co 0.276 0.407 0.047
Sb 0.753 0.597 0.986
Au 0.372 0.323 0.584
F 0.275 0.796 0.468
F 0.231 0.137 0.548
F 0.125 0.488 0.638
F 0.640 0.178 0.542
F 0.839 0.698 0.440
F 0.503 0.513 0.614
F 0.573 0.008 0.361
F 0.539 0.849 0.627
F 0.951 0.043 0.371
F 0.197 0.684 0.076
F 0.310 0.537 0.855
F 0.225 0.941 0.830
F 0.331 0.160 0.969
F 0.925 0.879 0.625
F 0.975 0.026 0.061
F 0.245 0.289 0.238
F 0.318 0.914 0.185
F 0.973 0.400 0.030
F 0.566 0.436 0.081
F 0.757 0.680 0.147
F 0.940 0.750 0.882
F 0.742 0.515 0.827
F 0.535 0.803 0.949
Yb has 7 F at 2.10–2.36 Å; Ti has 6 F at 1.72–2.16 Å; Co has 6 F at 1.92–2.16 Å; Sb has 6 F at 1.84–1.92 Å; Au has 4 F at 1.90–1.95 Å.

The lowest states of the two searches for Yb2Ti2CoSbAuF23, in the potential:
group  atoms  Å³/atom  meV/atom
P1        60    14.65       0.0
P1        60    14.53       0.3
P1        60    14.62       1.4
P1        60    14.10       1.7
P1        60    14.03       2.1
P1        60    14.46       2.8
P1        60    15.30       2.8
P1        60    14.66       3.1
P1        60    13.95       3.5
P1        60    13.83       3.8
P1        60    14.22       4.6
P1        30    14.40       4.7

The lowest of them:
P1; a 8.972, b 9.529, c 10.591, α 96.6, β 92.7, γ 101.5
Yb 0.684 0.807 0.659
Yb 0.780 0.255 0.649
Yb 0.417 0.062 0.819
Yb 0.223 0.118 0.161
Ti 0.038 0.615 0.552
Ti 0.716 0.532 0.909
Ti 0.350 0.904 0.451
Ti 0.049 0.070 0.808
Co 0.198 0.540 0.258
Co 0.947 0.744 0.103
Sb 0.531 0.421 0.400
Sb 0.608 0.939 0.114
Au 0.336 0.545 0.795
Au 0.906 0.988 0.381
F 0.049 0.593 0.151
F 0.241 0.014 0.362
F 0.350 0.014 0.609
F 0.421 0.985 0.165
F 0.178 0.939 0.825
F 0.237 0.194 0.791
F 0.619 0.829 0.247
F 0.644 0.308 0.487
F 0.426 0.540 0.317
F 0.431 0.252 0.292
F 0.626 0.582 0.521
F 0.120 0.901 0.095
F 0.016 0.113 0.271
F 0.950 0.820 0.288
F 0.364 0.151 0.005
F 0.910 0.593 0.419
F 0.500 0.469 0.895
F 0.665 0.683 0.817
F 0.167 0.533 0.444
F 0.747 0.459 0.739
F 0.908 0.708 0.647
F 0.959 0.430 0.595
F 0.916 0.637 0.920
F 0.468 0.788 0.528
F 0.064 0.122 0.985
F 0.196 0.340 0.190
F 0.298 0.759 0.315
F 0.521 0.013 0.416
F 0.705 0.030 0.646
F 0.799 0.900 0.066
F 0.710 0.107 0.213
F 0.869 0.935 0.812
F 0.155 0.796 0.517
F 0.748 0.369 0.956
F 0.723 0.622 0.073
F 0.183 0.630 0.696
F 0.605 0.047 0.973
F 0.027 0.030 0.638
F 0.946 0.225 0.792
F 0.493 0.782 0.010
F 0.380 0.380 0.511
F 0.677 0.448 0.286
F 0.790 0.854 0.480
F 0.572 0.221 0.747
F 0.503 0.874 0.768
F 0.868 0.162 0.475
Yb has 7 or 8 F at 2.09–2.46 Å; Ti has 6 F at 1.74–2.05 Å; Co has 5 or 6 F at 1.89–2.24 Å; Sb has 6 F at 1.83–1.91 Å; Au has 2 or 4 F at 1.90–2.06 Å.
